# Phonons of K2AgSb3O9 in DFT: K2TlAgHg2Sb6O18

Calculated with VASP (r²SCAN+rVV10) and phonopy.

## The displacements

| Run | Atom | Displacement (Å) | Energy above the undisplaced cell (meV) | Restoring force over displacement (eV/Å²) | Electronic steps |
| --- | --- | --- | --- | --- | --- |
| 1 | O 1 | 0.0200 0.0000 0.0000 | 2.98 | 13.950 | 11 |
| 2 | O 1 | 0.0000 0.0200 0.0000 | 4.91 | 23.843 | 11 |
| 3 | O 1 | 0.0000 0.0000 0.0200 | 1.28 | 5.272 | 12 |
| 4 | O 25 | 0.0141 0.0000 0.0141 | 3.75 | 17.425 | 12 |
| 5 | O 25 | 0.0000 0.0200 0.0000 | 1.33 | 5.706 | 14 |
| 6 | K 37 | 0.0200 0.0000 0.0000 | 0.70 | 2.795 | 11 |
| 7 | Ag 45 | 0.0200 0.0000 0.0000 | 0.82 | 3.137 | 12 |
| 8 | Sb 49 | 0.0141 0.0000 0.0141 | 7.13 | 34.778 | 12 |
| 9 | Sb 49 | 0.0000 0.0200 0.0000 | 7.25 | 35.229 | 12 |
| 10 | O 1 | −0.0200 0.0000 0.0000 | 3.11 | 14.647 | 14 |
| 11 | O 1 | 0.0000 −0.0200 0.0000 | 4.77 | 22.740 | 12 |
| 12 | O 1 | 0.0000 0.0000 −0.0200 | 1.20 | 5.267 | 11 |
| 13 | O 25 | −0.0141 0.0000 −0.0141 | 3.89 | 18.810 | 11 |
| 14 | K 37 | −0.0200 0.0000 0.0000 | 0.80 | 2.788 | 12 |
| 15 | Sb 49 | −0.0141 0.0000 −0.0141 | 7.20 | 35.050 | 13 |
| 16 | O 25 | 0.0000 −0.0200 0.0000 | 1.28 | 5.676 | 12 |
| 17 | Ag 45 | −0.0200 0.0000 0.0000 | 0.82 | 3.147 | 11 |
| 18 | Sb 49 | 0.0000 −0.0200 0.0000 | 7.25 | 35.270 | 11 |

## The run that the report quotes

```
DAV:   5    -0.749124903034E+03   -0.83547E-03   -0.16107E-02 10168   0.113E+00    0.333E-01
DAV:   6    -0.749125168849E+03   -0.26582E-03   -0.28251E-03 10368   0.410E-01    0.156E-01
DAV:   7    -0.749125147571E+03    0.21278E-04   -0.73986E-04 10376   0.314E-01    0.643E-02
DAV:   8    -0.749125162493E+03   -0.14922E-04   -0.27011E-04  9856   0.131E-01    0.475E-02
DAV:   9    -0.749125163504E+03   -0.10108E-05   -0.57695E-05  7336   0.809E-02    0.384E-02
DAV:  10    -0.749125162356E+03    0.11481E-05   -0.21473E-05  6160   0.430E-02    0.169E-02
DAV:  11    -0.749125161147E+03    0.12089E-05   -0.80281E-06  4896   0.280E-02
   1 F= -.74912516E+03 E0= -.74912516E+03  d E =-.179987E-44
```

```
  FREE ENERGIE OF THE ION-ELECTRON SYSTEM (eV)
  ---------------------------------------------------
  free  energy   TOTEN  =      -749.12516115 eV

  energy  without entropy=     -749.12516115  energy(sigma->0) =     -749.12516115
 POSITION                                       TOTAL-FORCE (eV/Angst)
 -----------------------------------------------------------------------------------
      1.53603      7.49422      4.75466         0.012270      0.014737      0.007787
      7.96252      2.00433      4.75466         0.010540      0.014660     -0.011946
      1.53603      2.00433      4.74389        -0.008900      0.015421     -0.009817
      7.96252      7.49422      4.74389        -0.010800      0.015603      0.012706
      4.75466      1.53603      7.49422        -0.001750      0.002818      0.001294
      4.75466      7.96252      2.00433        -0.002322      0.002482      0.000281
      4.74389      1.53603      2.00433         0.001354      0.004136     -0.001020
      4.74389      7.96252      7.49422         0.002129      0.001678     -0.000540
      7.49422      4.75466      1.53603         0.001536     -0.040950     -0.001166
      2.00433      4.75466      7.96252         0.000366     -0.018470      0.000215
      2.00433      4.74389      1.53603        -0.001052     -0.037371      0.003079
      7.49422      4.74389      7.96252         0.000745     -0.014620     -0.001532
      3.21324      6.75360      9.49316         0.001939     -0.003189      0.001458
      6.28530      2.74495      9.49316         0.003889     -0.003858      0.002649
      3.21324      2.74495      0.00539        -0.004748     -0.003389     -0.000117
      6.28530      6.75360      0.00539        -0.002797     -0.002827     -0.002984
      9.49316      3.21324      6.75360         0.002494     -0.003078      0.016464
      9.49316      6.28530      2.74495        -0.004813     -0.166209     -0.078829
      0.00539      3.21324      2.74495        -0.008589     -0.183639      0.094484
      0.00539      6.28530      6.75360        -0.001370     -0.001304     -0.017445
      6.75360      9.49316      3.21324        -0.000394      0.010115     -0.001149
      2.74495      9.49316      6.28530        -0.000349      0.007906      0.000561
      2.74495      0.00539      3.21324        -0.000425      0.006577     -0.001253
      6.75360      0.00539      6.28530        -0.000607      0.003967      0.000898
      4.74927      4.74927      1.31805        -0.000924     -0.002108     -0.001035
      4.74927      4.74927      8.18050        -0.000313     -0.002695      0.001584
      1.31805      4.74927      4.74927        -0.001696     -0.033735     -0.000463
      8.18050      4.74927      4.74927         0.001737     -0.033547     -0.000243
      4.74927      1.31805      4.74927        -0.000457      0.001431     -0.000657
      4.74927      8.18050      4.74927        -0.000346      0.004534      0.000234
      0.00000      0.00000      3.43123         0.000444      0.011829      0.000840
      0.00000      0.00000      6.06732         0.001035      0.006836     -0.001221
      3.43123      0.00000      0.00000         0.002361      0.004424     -0.000522
      6.06732      0.00000      0.00000        -0.000593      0.004244      0.000852
      0.00000      3.43123      0.00000        -0.000303     -0.153451     -0.066511
      0.00000      6.06732      0.00000        -0.000357     -0.148548      0.057060
      3.35328      6.14527      3.35328        -0.002591     -0.000156      0.000310
      6.14527      3.35328      3.35328        -0.008451      0.005452      0.003868
      3.35328      3.35328      6.14527         0.003280      0.003811     -0.002155
      6.14527      6.14527      6.14527        -0.001035     -0.000414     -0.004377
      1.39599      8.10256      1.39599        -0.017783     -0.019516     -0.002583
      8.10256      1.39599      1.39599        -0.010508     -0.027890     -0.003200
      1.39599      1.39599      8.10256         0.000576     -0.009669     -0.000253
      8.10256      8.10256      8.10256         0.006497     -0.003240      0.007888
      7.12391      2.37464      7.12391        -0.003070     -0.000586      0.000099
      2.37464      7.12391      7.12391        -0.002872     -0.000694      0.000363
      7.12391      7.12391      2.37464         0.023968     -0.011188     -0.001992
      2.37464      2.37464      2.37464         0.023853     -0.011519      0.001699
      0.00000      4.72927      1.51180        -0.001765      0.705409     -0.003007
      0.00000      4.74927      7.98675        -0.000242      0.111002     -0.000822
      1.51180      0.00000      4.74927        -0.000071     -0.029781      0.000461
      7.98675      0.00000      4.74927        -0.002267     -0.030284     -0.001133
      4.74927      1.51180      0.00000         0.000526     -0.007334     -0.001734
      4.74927      7.98675      0.00000         0.001242     -0.008685      0.002659
      4.74927      0.00000      3.23748         0.003674     -0.009271     -0.001472
      4.74927      0.00000      6.26107         0.000176     -0.005408      0.001042
      3.23748      4.74927      0.00000        -0.000009      0.016149     -0.001804
      6.26107      4.74927      0.00000         0.002618      0.016590      0.002902
      0.00000      3.23748      4.74927        -0.002065      0.017180      0.073120
      0.00000      6.26107      4.74927        -0.002611      0.019631     -0.073875
 -----------------------------------------------------------------------------------
    total drift:                               -0.000576     -0.004963      0.003261
```

Further known sources of error: the electrons' incomplete convergence; the phonons' missing dipole–dipole term.
